# A search for the first reaction for S1: Tb2H5Cl

Its self-consistent runs, the preliminary ones and those for corrections included. Energies and band edges depend on the cutoff and k-points, and different programs and functionals share no zero
| Program | Functional | Cutoff (eV) | Cell | Å³/atom | k-points | Energy (eV) | Pressure (GPa) | Largest force (eV/Å) |
| --- | --- | --- | --- | --- | --- | --- | --- | --- |
| VASP | r2scan+rvv10 (spin, 4f in the core) | 500 | Tb6H18 | 9.695 | 7 | −265.04803 |  | 0.0248 |
| VASP | r2scan+rvv10 (4f in the core) | 600 | Tb6H18 | 9.596 | 12 | −265.12017 | −0.007 | 0.0035 |
| VASP | r2scan+rvv10 (4f in the core) | 600 | Tb6H18 | 9.596 | 31 | −265.12179 | −0.072 | 0.0172 |
| VASP | r2scan+rvv10 (spin, 4f in the core) | 500 | Tb2H4Cl2 | 15.242 | 8 | −98.62972 |  | 0.0739 |
| VASP | r2scan+rvv10 (4f in the core) | 600 | Tb2H4Cl2 | 14.516 | 8 | −98.67443 | 0.028 | 0.0052 |
| VASP | r2scan+rvv10 (4f in the core) | 600 | Tb2H4Cl2 | 14.516 | 21 | −98.67525 | −0.011 | 0.0063 |
| VASP | r2scan+rvv10 | 600 | O1H2 | 650.000 | 1 | −15.06425 | −0.002 | 0.0013 |
| VASP | r2scan+rvv10 | 600 | O1H2 | 650.000 | 1 | −15.06426 | −0.002 | 0.0012 |
| VASP | r2scan+rvv10 (spin) | 500 | H24O12 | 7.553 | 6 | −189.25167 |  | 0.1471 |
| VASP | r2scan+rvv10 | 600 | H24O12 | 7.623 | 6 | −189.36404 | 0.038 | 0.0119 |
| VASP | r2scan+rvv10 | 600 | H24O12 | 7.623 | 16 | −189.36406 | −0.232 | 0.0119 |
| VASP | r2scan+rvv10 (spin) | 500 | H24O12 | 7.799 | 6 | −189.14530 |  | 0.1302 |
| VASP | r2scan+rvv10 | 600 | H24O12 | 7.701 | 6 | −189.29033 | 0.054 | 0.0072 |
| VASP | r2scan+rvv10 | 600 | H24O12 | 7.701 | 18 | −189.29000 | −0.189 | 0.0077 |
| VASP | r2scan+rvv10 (spin) | 500 | H8O4 | 6.227 | 12 | −63.04217 |  | 0.1829 |
| VASP | r2scan+rvv10 | 600 | H8O4 | 6.064 | 12 | −63.09340 | 0.126 | 0.0226 |
| VASP | r2scan+rvv10 | 600 | H8O4 | 6.064 | 40 | −63.09294 | −0.169 | 0.0225 |
| VASP | r2scan+rvv10 (spin, 4f in the core) | 500 | Tb2Cl2O2 | 17.256 | 12 | −106.15777 |  | 0.1019 |
| VASP | r2scan+rvv10 (4f in the core) | 600 | Tb2Cl2O2 | 16.733 | 9 | −106.18309 | 0.013 | 0.0030 |
| VASP | r2scan+rvv10 (4f in the core) | 600 | Tb2Cl2O2 | 16.733 | 30 | −106.18412 | 0.107 | 0.0028 |
